# HSE06 under pressure for S90: Li4Fe2SnBr14

Its self-consistent runs, the preliminary ones and those for corrections included. Energies and band edges depend on the cutoff and k-points, and different programs and functionals share no zero. A gap that is reported also takes in k-points off these meshes
| Program | Functional | Cutoff (eV) | Cell | Å³/atom | k-points | Energy (eV) | Band edges on its mesh (eV) | Pressure (GPa) | Largest force (eV/Å) |
| --- | --- | --- | --- | --- | --- | --- | --- | --- | --- |
| Our DFT code | r2scan+rvv10 (spin) | 500 | Li4Fe2Sn1Br14 | 27.041 | 43 | −54930.86019 | 2.1206 3.8876 | −0.088 | 0.0011 |
| Our DFT code | r2scan+rvv10 (spin) | 500 | Li4Fe2Sn1Br14 | 27.313 | 43 | −54930.85249 | 2.0038 3.7941 | −0.236 | 0.0009 |
| Our DFT code | r2scan+rvv10 (spin) | 500 | Li4Fe2Sn1Br14 | 27.313 | 43 | −54930.85145 | 2.0238 3.7968 | −0.257 | 0.0012 |
| Our DFT code | r2scan+rvv10 (spin) | 500 | Li4Fe2Sn1Br14 | 27.313 | 43 | −54930.85109 | 2.0232 3.7930 | −0.261 | 0.0009 |
| Our DFT code | r2scan+rvv10 (spin) | 500 | Li4Fe2Sn1Br14 | 27.041 | 43 | −54930.85599 | 2.1205 3.8869 | −0.088 | 0.0018 |
| Our DFT code | r2scan+rvv10 (spin) | 500 | Li4Fe2Sn1Br14 | 27.041 | 43 | −54930.85665 | 2.1302 3.8869 | −0.100 | 0.0013 |
| Our DFT code | r2scan+rvv10 (spin) | 500 | Li4Fe2Sn1Br14 | 27.041 | 43 | −54930.85670 | 2.1145 3.8899 | −0.075 | 0.0009 |
| Our DFT code | r2scan+rvv10 (spin) | 500 | Li4Fe2Sn1Br14 | 26.506 | 43 | −54930.85401 | 2.3384 4.0768 | 0.271 | 0.0013 |
| Our DFT code | r2scan+rvv10 (spin) | 500 | Li4Fe2Sn1Br14 | 27.587 | 43 | −54930.84238 | 1.9084 3.7028 | −0.403 | 0.0009 |
| Our DFT code | hse06 (spin) | 500 | Li4Fe2Sn1Br14 | 27.041 | 7 | −54818.39516 | 1.6218 4.5791 |  |  |
| Our DFT code | r2scan+rvv10 (spin) | 500 | Li4Fe2Sn1Br14 | 26.506 | 43 | −54930.85401 | 2.3384 4.0768 |  |  |
| Our DFT code | r2scan+rvv10 (spin) | 500 | Li4Fe2Sn1Br14 | 27.041 | 43 | −54930.86019 | 2.1206 3.8876 |  |  |
| Our DFT code | r2scan+rvv10 (spin) | 500 | Li4Fe2Sn1Br14 | 27.587 | 43 | −54930.84238 | 1.9084 3.7028 |  |  |
| Our DFT code | hse06 (spin) | 500 | Li4Fe2Sn1Br14 | 26.506 | 7 | −54818.30483 | 1.8453 4.7692 |  |  |
| Our DFT code | hse06 (spin) | 500 | Li4Fe2Sn1Br14 | 27.041 | 7 | −54818.39534 | 1.6258 4.5811 |  |  |
| Our DFT code | hse06 (spin) | 500 | Li4Fe2Sn1Br14 | 27.587 | 7 | −54818.46271 | 1.4121 4.3938 |  |  |
